# A shear to the peak of the stress for S1: Ba2AuF7

Its self-consistent runs. A gap that is reported also takes in k-points off these meshes
| Program | Functional | Cutoff (eV) | Cell | Å³/atom | k-points | Energy (eV) | Band edges on its mesh (eV) | Pressure (GPa) | Largest force (eV/Å) |
| --- | --- | --- | --- | --- | --- | --- | --- | --- | --- |
| Our DFT code | r2scan+rvv10 | 500 | Ba4Au2F14 | 16.204 | 18 | −61521.88849 | 4.6867 6.9643 | 0.028 | 0.0014 |
| Our DFT code | r2scan+rvv10 | 500 | Ba4Au2F14 | 16.366 | 18 | −61521.88196 | 4.5983 6.8550 | −0.438 | 0.0007 |
| Our DFT code | r2scan+rvv10 | 500 | Ba4Au2F14 | 16.366 | 18 | −61521.87895 | 4.5057 6.8504 | −0.458 | 0.0006 |
| Our DFT code | r2scan+rvv10 | 500 | Ba4Au2F14 | 16.366 | 18 | −61521.88430 | 4.5680 6.8541 | −0.417 | 0.0018 |
| Our DFT code | r2scan+rvv10 | 500 | Ba4Au2F14 | 16.217 | 18 | −61521.88896 | 4.6873 6.9548 | 0.001 | 0.0020 |
| Our DFT code | r2scan+rvv10 | 500 | Ba4Au2F14 | 16.256 | 18 | −61521.82841 | 4.6822 6.9362 | 0.261 | 0.0014 |
| Our DFT code | r2scan+rvv10 | 500 | Ba4Au2F14 | 16.346 | 18 | −61521.82994 | 4.5972 6.8720 | −0.010 | 0.0018 |
| Our DFT code | r2scan+rvv10 | 500 | Ba4Au2F14 | 16.343 | 18 | −61521.82997 | 4.6016 6.8742 | −0.000 | 0.0005 |
| Our DFT code | r2scan+rvv10 | 500 | Ba4Au2F14 | 16.510 | 18 | −61521.67157 | 4.4865 6.7640 | 0.241 | 0.0018 |
| Our DFT code | r2scan+rvv10 | 500 | Ba4Au2F14 | 16.597 | 18 | −61521.67354 | 4.4250 6.7062 | 0.013 | 0.0010 |
| Our DFT code | r2scan+rvv10 | 500 | Ba4Au2F14 | 16.602 | 18 | −61521.67378 | 4.4216 6.7026 | −0.001 | 0.0008 |
| Our DFT code | r2scan+rvv10 | 500 | Ba4Au2F14 | 16.857 | 18 | −61521.48318 | 4.2451 6.5322 | 0.064 | 0.0001 |
| Our DFT code | r2scan+rvv10 | 500 | Ba4Au2F14 | 16.881 | 18 | −61521.48371 | 4.2294 6.5169 | 0.002 | 0.0009 |
| Our DFT code | r2scan+rvv10 | 500 | Ba4Au2F14 | 17.159 | 18 | −61521.29635 | 4.0410 6.3360 | −0.254 | 0.0011 |
| Our DFT code | r2scan+rvv10 | 500 | Ba4Au2F14 | 17.071 | 18 | −61521.29860 | 4.1028 6.3845 | −0.019 | 0.0011 |
| Our DFT code | r2scan+rvv10 | 500 | Ba4Au2F14 | 17.059 | 18 | −61521.29796 | 4.1095 6.3916 | 0.005 | 0.0015 |
| Our DFT code | r2scan+rvv10 | 500 | Ba4Au2F14 | 16.742 | 18 | −61521.57985 | 4.3251 6.6096 | 0.013 | 0.0011 |
| Our DFT code | r2scan+rvv10 | 500 | Ba4Au2F14 | 16.970 | 18 | −61521.38871 | 4.1687 6.4547 | 0.056 | 0.0006 |
| Our DFT code | r2scan+rvv10 | 500 | Ba4Au2F14 | 16.992 | 18 | −61521.38909 | 4.1545 6.4416 | 0.002 | 0.0014 |
